# The RPA on the volume for LiH3O2: LiAgH2O2

Its other runs
| Program | Run | Functional | Cutoff or basis | k-mesh | Å³/atom | Energy (eV) | With exact exchange (eV) | RPA correlation (eV) |
| --- | --- | --- | --- | --- | --- | --- | --- | --- |
| VASP | RPA | pbe orbitals | 540 eV | 12×6×6 | 7.341 | −63.33336 |  |  |
| VASP | RPA | pbe orbitals | 540 eV | 2×3×1 | 7.341 | −63.29533 |  |  |
| VASP | RPA | pbe orbitals | 540 eV | 4×2×2 | 7.341 | −63.33006 |  |  |
| VASP | RPA | pbe orbitals | 540 eV | 4×3×3 | 7.341 | −63.33088 |  |  |
| VASP | RPA | pbe orbitals | 540 eV | 12×6×6 | 6.642 | −63.06972 |  |  |
| VASP | RPA | pbe orbitals | 540 eV | 12×6×6 | 8.113 | −63.38263 |  |  |
| VASP | RPA | pbe orbitals | 540 eV | 2×3×1 | 6.642 | −63.01257 | −118.72479 | −55.21003 |
| VASP | RPA | pbe orbitals | 400 eV | 2×3×1 | 6.642 | −62.08134 | −118.07887 | −46.97520 |
| VASP | RPA | pbe orbitals | 400 eV | 4×2×2 | 6.642 | −62.15632 | −117.48240 | −47.14627 |
| VASP | RPA | pbe orbitals | 400 eV | 4×3×3 | 6.642 | −62.16730 | −117.26955 | −47.23030 |
| VASP | RPA | pbe orbitals | 540 eV | 4×2×2 | 6.642 | −63.06273 |  |  |
| VASP | RPA | pbe orbitals | 540 eV | 4×3×3 | 6.642 | −63.06498 |  |  |
| VASP | RPA | pbe orbitals | 540 eV | 2×3×1 | 8.113 | −63.35208 | −119.05041 | −54.97220 |
| VASP | RPA | pbe orbitals | 400 eV | 2×3×1 | 8.113 | −62.50760 | −118.47290 | −46.73725 |
| VASP | RPA | pbe orbitals | 400 eV | 4×2×2 | 8.113 | −62.55952 | −117.95477 | −46.94992 |
| VASP | RPA | pbe orbitals | 400 eV | 4×3×3 | 8.113 | −62.53595 | −117.74584 | −46.96837 |
| VASP | RPA | pbe orbitals | 540 eV | 4×2×2 | 8.113 | −63.38088 |  |  |
| VASP | RPA | pbe orbitals | 540 eV | 4×3×3 | 8.113 | −63.38151 |  |  |
